# The insertion of one atom for F3-1: Mn3VSb3O13

Its self-consistent runs, the preliminary ones and those for corrections included. Energies and band edges depend on the cutoff and k-points, and different programs and functionals share no zero
| Program | Functional | Cutoff (eV) | Cell | Å³/atom | k-points | Energy (eV) | Pressure (GPa) | Largest force (eV/Å) |
| --- | --- | --- | --- | --- | --- | --- | --- | --- |
| VASP | r2scan+rvv10 (spin) | 600 | Mn3V1Sb3O13Li1 | 11.369 | 13 | −259.72094 | −0.214 | 0.2596 |
| VASP | r2scan+rvv10 (spin) | 600 | Mn3V1Sb3O13Li1 | 11.369 | 13 | −259.72094 | −0.201 | 0.2601 |
| VASP | r2scan+rvv10 (spin) | 600 | Mn3V1Sb3O13Li1 | 11.362 | 13 | −259.74324 | −0.013 | 0.0294 |
| VASP | r2scan+rvv10 (spin) | 600 | Mn3V1Sb3O13Li1 | 11.454 | 13 | −259.47169 | −0.150 | 0.2406 |
| VASP | r2scan+rvv10 (spin) | 600 | Mn3V1Sb3O13Li1 | 11.454 | 13 | −259.47169 | −0.143 | 0.2407 |
| VASP | r2scan+rvv10 (spin) | 600 | Mn3V1Sb3O13Li1 | 11.414 | 13 | −259.49621 | 0.030 | 0.0254 |
| VASP | r2scan+rvv10 (spin) | 600 | Mn3V1Sb3O13Li1 | 11.360 | 13 | −259.74336 | 0.029 | 0.0248 |
| VASP | r2scan+rvv10 (spin) | 600 | Mn3V1Sb3O13Li1 | 11.361 | 13 | −259.74339 | 0.010 | 0.0099 |
| VASP | r2scan+rvv10 (spin) | 600 | Mn3V1Sb3O13Li1 | 11.360 | 13 | −259.74335 | 0.081 | 0.0096 |
| VASP | r2scan+rvv10 (spin) | 600 | Mn3V1Sb3O13Li1 | 11.360 | 31 | −259.74412 | −0.006 | 0.0097 |
| VASP | r2scan+rvv10 (spin) | 600 | Mn3V1Sb3O13 | 11.671 | 13 | −252.88199 | 0.055 | 0.0114 |
| VASP | r2scan+rvv10 (spin) | 600 | Mn3V1Sb3O13 | 11.671 | 31 | −252.88278 | 0.023 | 0.0147 |
| VASP | r2scan+rvv10 (spin) | 600 | Mn3V1Sb3O13 | 11.669 | 13 | −252.88203 | 0.060 | 0.0227 |
| VASP | r2scan+rvv10 (spin) | 600 | Mn3V1Sb3O13 | 11.669 | 31 | −252.88266 | 0.031 | 0.0199 |
